# A pull to the peak of the stress for S1: Be3V3Cu2IO12

Its self-consistent runs, the preliminary ones and those for corrections included. Energies and band edges depend on the cutoff and k-points, and different programs and functionals share no zero. A gap that is reported also takes in k-points off these meshes
| Program | Functional | Cutoff (eV) | Cell | Å³/atom | k-points | Energy (eV) | Band edges on its mesh (eV) | Pressure (GPa) | Largest force (eV/Å) |
| --- | --- | --- | --- | --- | --- | --- | --- | --- | --- |
| Our DFT code | r2scan+rvv10 (spin) | 500 | Cu4Be6V6O24I2 | 13.479 | 10 | −73297.25242 | 4.7541 5.7300 | −0.076 | 0.0539 |
| Our DFT code | r2scan+rvv10 (spin) | 500 | Cu4Be6V6O24I2 | 13.482 | 15 | −73297.25467 | 4.7450 5.7108 | −0.006 | 0.0058 |
| Our DFT code | r2scan+rvv10 (spin) | 500 | Cu4Be6V6O24I2 | 13.482 | 28 | −73297.25446 | 4.7553 5.7108 | −0.005 | 0.0058 |
| Our DFT code | r2scan+rvv10 (spin) | 500 | Cu4Be6V6O24I2 | 13.541 | 24 | −73297.23805 | 4.6886 5.6319 | −0.310 | 0.0008 |
| Our DFT code | r2scan+rvv10 (spin) | 500 | Cu4Be6V6O24I2 | 13.691 | 24 | −73297.21609 | 4.5238 5.4647 | −1.031 | 0.0020 |
| Our DFT code | r2scan+rvv10 (spin) | 500 | Cu4Be6V6O24I2 | 13.661 | 24 | −73297.22067 | 4.5723 5.5185 | −0.853 | 0.0020 |
| Our DFT code | r2scan+rvv10 (spin) | 500 | Cu4Be6V6O24I2 | 13.540 | 24 | −73297.21791 | 4.6945 5.6343 | −0.303 | 0.0004 |
| Our DFT code | r2scan+rvv10 (spin) | 500 | Cu4Be6V6O24I2 | 13.541 | 24 | −73297.23839 | 4.6902 5.6324 | −0.308 | 0.0010 |
| Our DFT code | r2scan+rvv10 (spin) | 500 | Cu4Be6V6O24I2 | 13.707 | 24 | −73296.99811 | 4.5330 5.3852 | −1.183 | 0.0009 |
| Our DFT code | r2scan+rvv10 (spin) | 500 | Cu4Be6V6O24I2 | 13.716 | 24 | −73296.99816 | 4.5244 5.3770 | −1.223 | 0.0019 |
| Our DFT code | r2scan+rvv10 (spin) | 500 | Cu4Be6V6O24I2 | 13.931 | 24 | −73296.25905 | 4.3337 4.9970 | −2.228 | 0.0111 |
| Our DFT code | r2scan+rvv10 (spin) | 500 | Cu4Be6V6O24I2 | 13.961 | 24 | −73296.25993 | 4.3029 4.9670 | −2.358 | 0.0058 |
| Our DFT code | r2scan+rvv10 (spin) | 500 | Cu4Be6V6O24I2 | 14.189 | 24 | −73295.47926 |  | 0.870 | 0.0105 |
| Our DFT code | r2scan+rvv10 (spin) | 500 | Cu4Be6V6O24I2 | 14.647 | 24 | −73295.91018 |  | −0.742 | 0.0058 |
| Our DFT code | r2scan+rvv10 (spin) | 500 | Cu4Be6V6O24I2 | 14.815 | 24 | −73295.93976 | 3.8384 4.2401 | −1.328 | 0.0092 |
| Our DFT code | r2scan+rvv10 (spin) | 500 | Cu4Be6V6O24I2 | 13.841 | 24 | −73296.68560 | 4.4096 5.1778 | −1.821 | 0.0074 |
| Our DFT code | r2scan+rvv10 (spin) | 500 | Cu4Be6V6O24I2 | 14.077 | 24 | −73295.73288 | 4.2013 4.7228 | −2.736 | 0.0112 |
| Our DFT code | r2scan+rvv10 (spin) | 500 | Cu4Be6V6O24I2 | 14.103 | 24 | −73295.73391 | 4.1754 4.6952 | −2.841 | 0.0091 |
| Our DFT code | r2scan+rvv10 (spin) | 500 | Cu4Be6V6O24I2 | 14.033 | 24 | −73296.00856 | 4.2377 4.8330 | −2.601 | 0.0095 |
| Our DFT code | r2scan+rvv10 (spin) | 500 | Cu4Be6V6O24I2 | 14.172 | 24 | −73295.66085 |  | 0.907 | 0.0090 |
| Our DFT code | r2scan+rvv10 (spin) | 500 | Cu4Be6V6O24I2 | 14.597 | 24 | −73296.04724 |  | −0.585 | 0.0110 |
| Our DFT code | r2scan+rvv10 (spin) | 500 | Cu4Be6V6O24I2 | 14.750 | 24 | −73296.07006 | 3.8744 4.2838 | −1.117 | 0.0085 |
